# Powder patterns and thermal motion: ScTl8FeBr12Cl2, polymorph S703

DFT here is VASP in r²SCAN+rVV10.

The nominal charges in ScTl8FeBr12Cl2 are Sc +3, Tl +1, Fe +3, Br -1 and Cl -1.

Conventional cell of polymorph S703 at 300 K, from DFT's static cell and the learned potential's expansion by zero-point and thermal motion together
| Space group | a (Å) | b | c | α (°) | β | γ |
| --- | --- | --- | --- | --- | --- | --- |
| P-1 | 11.718 | 12.143 | 13.054 | 65.3 | 70.2 | 75.9 |

Its highest X-ray peaks from 2θ = 3.1° to 70°, simulated for a wavelength of 1.5406 Å and lines 0.12° wide, each given by the reflection that adds the most at its top, and how far the learned potential's own cell would shift that
| h k l | d (Å) | 2θ (°) | Peak's height (highest = 100) | Shift in 2θ (°) |
| --- | --- | --- | --- | --- |
| 0 2 3 | 3.862 | 23.01 | 46 | 0.20 |
| 2 −2 0 | 3.661 | 24.29 | 49 | −0.06 |
| 2 0 3 | 3.614 | 24.61 | 51 | 0.07 |
| 0 0 4 | 2.854 | 31.31 | 55 | 0.23 |
| 3 3 0 | 2.748 | 32.56 | 100 | 0.15 |
| −3 1 2 | 2.730 | 32.77 | 69 | 0.12 |

Mean square displacements in S703 at 300 K, in the learned potential (Å²)
| Cl | Sc | Fe | Br | Tl |
| --- | --- | --- | --- | --- |
| 0.0289 | 0.0191 | 0.0205 | 0.0321 | 0.0399 |

Limits and warnings
Texture, absorption, anomalous scattering and diffuse scattering are left out.
The neutron pattern is the nuclei's alone, with no magnetic lines.
In S703 42% of the rms force at 300 K isn't harmonic, so its values at that temperature and above are rough.
No separate long-range electric term is added to the phonons, so the splitting of longitudinal from transverse optical modes is missing at Γ and rough near it.
Fluorescence from Fe would raise the background at this wavelength (copper Kα₁).
